# Powder patterns and thermal motion: Ba5VSe4N2, polymorph S4

DFT here is VASP in r²SCAN+rVV10.

The nominal charges in Ba5VSe4N2 are Ba +2, V +4, Se -2 and N -3.

Conventional cell of polymorph S4 at 300 K, from DFT's static cell and the learned potential's expansion by zero-point and thermal motion together
| Space group | a (Å) | b | c | α (°) | β | γ |
| --- | --- | --- | --- | --- | --- | --- |
| C2 | 9.255 | 9.254 | 33.564 | 90.0 | 92.3 | 90.0 |

Its highest X-ray peaks from 2θ = 3.1° to 70°, simulated for a wavelength of 1.5406 Å and lines 0.12° wide, each given by the reflection that adds the most at its top, and how far the learned potential's own cell would shift that
| h k l | d (Å) | 2θ (°) | Peak's height (highest = 100) | Shift in 2θ (°) |
| --- | --- | --- | --- | --- |
| 0 0 10 | 3.354 | 26.56 | 52 | 0.13 |
| 2 2 0 | 3.271 | 27.24 | 100 | 0.12 |
| 2 2 −10 | 2.376 | 37.84 | 27 | 0.17 |
| 2 2 10 | 2.309 | 38.98 | 50 | 0.18 |
| 4 4 −1 | 1.636 | 56.19 | 14 | 0.26 |
| 2 6 −1 | 1.463 | 63.56 | 15 | 0.30 |

Mean square displacements in S4 at 300 K, in the learned potential (Å²)
| N | V | Se | Ba |
| --- | --- | --- | --- |
| 0.0132 | 0.0071 | 0.0113 | 0.0107 |

Limits and warnings
Texture, absorption, anomalous scattering and diffuse scattering are left out.
The neutron pattern is the nuclei's alone, with no magnetic lines.
For N in S4 43% of the rms force isn't harmonic at 600 K, so that element's motion is rough from there.
No separate long-range electric term is added to the phonons, so the splitting of longitudinal from transverse optical modes is missing at Γ and rough near it.
